# A search for the first reaction for F1-1: LiScAlPbBr9

Its self-consistent runs, the preliminary ones and those for corrections included. Energies and band edges depend on the cutoff and k-points, and different programs and functionals share no zero
| Program | Functional | Cutoff (eV) | Cell | Å³/atom | k-points | Energy (eV) | Pressure (GPa) | Largest force (eV/Å) |
| --- | --- | --- | --- | --- | --- | --- | --- | --- |
| VASP | r2scan+rvv10 (spin) | 500 | Pb4Br8 | 31.817 | 8 | −339.42451 |  | 0.0451 |
| VASP | r2scan+rvv10 | 600 | Pb4Br8 | 30.312 | 6 | −339.47095 | 0.033 | 0.0109 |
| VASP | r2scan+rvv10 | 600 | Pb4Br8 | 30.312 | 18 | −339.50761 | −0.004 | 0.0193 |
| VASP | r2scan+rvv10 (spin) | 500 | Sc2Br6 | 32.650 | 5 | −121.11673 |  | 0.0426 |
| VASP | r2scan+rvv10 | 600 | Sc2Br6 | 30.027 | 4 | −121.20577 | −0.030 | 0.0059 |
| VASP | r2scan+rvv10 | 600 | Sc2Br6 | 30.029 | 4 | −121.20600 | −0.002 | 0.0016 |
| VASP | r2scan+rvv10 | 600 | Sc2Br6 | 30.029 | 18 | −121.20633 | −0.000 | 0.0005 |
| VASP | r2scan+rvv10 (spin) | 500 | Li4Al4Br16 | 30.062 | 5 | −286.59195 |  | 0.0345 |
| VASP | r2scan+rvv10 | 600 | Li4Al4Br16 | 28.004 | 4 | −286.73912 | −0.002 | 0.0147 |
| VASP | r2scan+rvv10 | 600 | Li4Al4Br16 | 28.004 | 14 | −286.74334 | 0.012 | 0.0147 |
| VASP | r2scan+rvv10 | 600 | O1H2 | 650.000 | 1 | −15.06425 | −0.002 | 0.0013 |
| VASP | r2scan+rvv10 | 600 | O1H2 | 650.000 | 1 | −15.06426 | −0.002 | 0.0012 |
| VASP | r2scan+rvv10 (spin) | 500 | H24O12 | 7.553 | 6 | −189.25167 |  | 0.1471 |
| VASP | r2scan+rvv10 | 600 | H24O12 | 7.623 | 6 | −189.36414 | 0.038 | 0.0126 |
| VASP | r2scan+rvv10 | 600 | H24O12 | 7.623 | 16 | −189.36403 | −0.232 | 0.0126 |
| VASP | r2scan+rvv10 (spin) | 500 | H24O12 | 7.799 | 6 | −189.14530 |  | 0.1302 |
| VASP | r2scan+rvv10 | 600 | H24O12 | 7.701 | 6 | −189.29032 | 0.011 | 0.0062 |
| VASP | r2scan+rvv10 | 600 | H24O12 | 7.701 | 18 | −189.29003 | −0.193 | 0.0065 |
| VASP | r2scan+rvv10 (spin) | 500 | H8O4 | 6.227 | 12 | −63.04217 |  | 0.1829 |
| VASP | r2scan+rvv10 | 600 | H8O4 | 6.064 | 12 | −63.09340 | 0.126 | 0.0226 |
| VASP | r2scan+rvv10 | 600 | H8O4 | 6.064 | 40 | −63.09294 | −0.169 | 0.0225 |
| VASP | r2scan+rvv10 (spin) | 500 | Li1Br1 | 20.878 | 10 | −20.60768 |  | 0.0000 |
| VASP | r2scan+rvv10 | 600 | Li1Br1 | 20.242 | 8 | −20.60864 | 0.021 | 0.0000 |
| VASP | r2scan+rvv10 | 600 | Li1Br1 | 20.242 | 29 | −20.61835 | −0.082 | 0.0000 |
| VASP | r2scan+rvv10 (spin) | 500 | Al2H24Br6O12 | 12.327 | 6 | −296.31760 |  | 0.1739 |
| VASP | r2scan+rvv10 | 600 | Al2H24Br6O12 | 11.649 | 4 | −296.48822 | 0.040 | 0.0354 |
| VASP | r2scan+rvv10 | 600 | Al2H24Br6O12 | 11.693 | 4 | −296.48880 | 0.016 | 0.0039 |
| VASP | r2scan+rvv10 | 600 | Al2H24Br6O12 | 11.693 | 12 | −296.49164 | −0.105 | 0.0036 |
